# Vibrations at the zone centre, in DFT: NaZn2AsSe, polymorph F2-1

The nominal charges in NaZn2AsSe are Na +1, Zn +2, As -3 and Se -2.

Settings, polymorph F2-1 of NaZn2AsSe
Our DFT code, 500 eV, 0 K, no spin or spin–orbit coupling; structure and forces: r²SCAN+rVV10
error bars cover: k-mesh, cutoff, step and force noise; never the functional's error or temperature
not calculated: wave vectors other than Γ, anharmonicity

Optical modes at Γ, polymorph F2-1 of NaZn2AsSe: Cm, 30 atoms, 21.17 Å³/atom
modes: 87; imaginary: 0; noise floor of the force constants, for the lowest mode: 1 cm⁻¹
total energy at rest: -3696.1673 eV/atom, comparable only within one build of our DFT code
Raman active: 58A′ + 29A″; infrared active: 58A′ + 29A″; silent: none
mode  cm⁻¹         symmetry  kinetic energy; motion
1     12.9         A′        Zn 43%, Se 28%, As 22%
2     12.9         A″        Zn 43%, Se 28%, As 22%
64    166.8 ± 0.1  A′        Na 79%
86    278.8        A″        Zn 52%, As 48%; stretches Zn–As
87    278.8 ± 0.6  A′        Zn 52%, As 48%; stretches Zn–As

Wall time and hardware
Our DFT code, r²SCAN+rVV10, a relaxation of the cell and the atoms: 30 atoms (Cm at rest), 8×8×1 k-points, 500 eV, 27.5 min on 16 CPU threads
Our DFT code, r²SCAN+rVV10, the forces and stress at rest: 30 atoms (Cm at rest), 8×8×1 k-points, 500 eV, 118 s on 16 CPU threads
Our DFT code, r²SCAN+rVV10, the forces of a displaced cell: 30 atoms (Cm at rest), 8×8×1 k-points, 500 eV, 120 s (median of 120 runs) on 16 CPU threads
Our DFT code, r²SCAN+rVV10, the forces of a frozen mode: 30 atoms (Cm at rest), 8×8×1 k-points, 500 eV, 3.3 min on 16 CPU threads (Intel(R) Xeon(R) Processor @ 2.60GHz)
Our DFT code, r²SCAN+rVV10, the forces of a frozen mode: 30 atoms (Cm at rest), 8×8×1 k-points, 500 eV, 86 s (median of 2 runs) on 16 CPU threads (Intel(R) Xeon(R) Processor)
Our DFT code, r²SCAN+rVV10, the forces of a frozen mode: 30 atoms (Cm at rest), 15×15×2 k-points, 500 eV, 6.1 min (median of 4 runs) on 16 CPU threads (Intel(R) Xeon(R) Processor @ 2.30GHz)
Our DFT code, r²SCAN+rVV10, the forces of a frozen mode: 30 atoms (Cm at rest), 8×8×1 k-points, 650 eV, 138 s (median of 3 runs) on 16 CPU threads (Intel(R) Xeon(R) Processor @ 2.30GHz)
Our DFT code, r²SCAN+rVV10, the forces of a frozen mode: 30 atoms (Cm at rest), 8×8×1 k-points, 500 eV, 110 s on 16 CPU threads (Intel(R) Xeon(R) Processor @ 2.30GHz)
Our DFT code, r²SCAN+rVV10, the forces of a frozen mode: 30 atoms (Cm at rest), 8×8×1 k-points, 650 eV, 141 s on 16 CPU threads (Intel(R) Xeon(R) Processor)
